# A search under pressure: Na2Li3In2Cu3Ag2Sn4S2O12

DFT here is VASP in r²SCAN+rVV10.

P1 at 15 GPa, as DFT relaxed it:
P1; a 5.853, b 6.534, c 9.411, α 82.1, β 87.3, γ 77.4
Na 0.210 0.609 0.730
Na 0.041 0.476 0.034
Li 0.828 0.177 0.545
Li 0.522 0.495 0.393
Li 0.210 0.793 0.501
In 0.725 0.868 0.786
In 0.322 0.178 0.597
Cu 0.741 0.452 0.728
Cu 0.291 0.878 0.912
Cu 0.907 0.051 0.019
Ag 0.618 0.813 0.109
Ag 0.471 0.197 0.940
Sn 0.048 0.467 0.358
Sn 0.691 0.828 0.466
Sn 0.619 0.249 0.190
Sn 0.166 0.998 0.234
S 0.081 0.232 0.826
S 0.549 0.571 0.922
O 0.617 0.192 0.707
O 0.956 0.790 0.314
O 0.776 0.504 0.511
O 0.994 0.789 0.929
O 0.792 0.469 0.222
O 0.608 0.149 0.405
O 0.931 0.861 0.603
O 0.437 0.795 0.336
O 0.260 0.492 0.513
O 0.302 0.438 0.207
O 0.105 0.147 0.419
O 0.440 0.850 0.625
Na has 4 or 6 S/O at 2.11–2.76 Å; Li has 4 or 5 O at 1.85–2.20 Å; In has 5 or 6 S/O at 2.05–2.56 Å; Cu has 2 to 4 S/O at 1.94–2.42 Å; Ag has 3 S/O at 2.32–2.62 Å; Sn has 3 or 6 O at 1.99–2.10 Å; Cu–Ag contacts of 2.58–2.62 Å; Cu–Sn contacts of 2.53–2.55 Å; Ag–Sn contacts of 2.63 Å.

VASP's OSZICAR for P1 at 15 GPa, and the stress from its OUTCAR, to which the script adds a correction for the finite basis (the Pulay stress):
       N       E                     dE             d eps       ncg     rms          rms(c)
DAV:   1    -0.354839523460E+03   -0.35484E+03   -0.93042E+00 16384   0.617E+01    0.147E+01
DAV:   2    -0.353943109808E+03    0.89641E+00   -0.10229E+01 15008   0.632E+01    0.914E+00
DAV:   3    -0.353521813214E+03    0.42130E+00   -0.26059E+00 15376   0.223E+01    0.280E+00
DAV:   4    -0.353500999722E+03    0.20813E-01   -0.60603E-01 15416   0.101E+01    0.285E+00
DAV:   5    -0.353517748355E+03   -0.16749E-01   -0.29059E-01 17128   0.419E+00    0.242E+00
DAV:   6    -0.353516683544E+03    0.10648E-02   -0.65800E-02 16568   0.354E+00    0.167E+00
DAV:   7    -0.353517842408E+03   -0.11589E-02   -0.41971E-02 15776   0.389E+00    0.720E-01
DAV:   8    -0.353516610861E+03    0.12315E-02   -0.30877E-02 15488   0.236E+00    0.392E-01
DAV:   9    -0.353516875087E+03   -0.26423E-03   -0.97324E-03 15888   0.894E-01    0.314E-01
DAV:  10    -0.353517444793E+03   -0.56971E-03   -0.56876E-03 15088   0.386E-01    0.435E-01
DAV:  11    -0.353517543942E+03   -0.99149E-04   -0.52414E-04 12832   0.196E-01    0.468E-01
DAV:  12    -0.353517507506E+03    0.36437E-04   -0.21951E-04 10784   0.218E-01    0.435E-01
DAV:  13    -0.353518753843E+03   -0.12463E-02   -0.44893E-03 12776   0.964E-01    0.913E-01
DAV:  14    -0.353518955107E+03   -0.20126E-03   -0.10843E-03 14064   0.226E-01    0.959E-01
DAV:  15    -0.353518741945E+03    0.21316E-03   -0.12058E-04 10176   0.147E-01    0.910E-01
DAV:  16    -0.353518713486E+03    0.28459E-04   -0.11702E-05  7056   0.952E-02    0.918E-01
DAV:  17    -0.353518381303E+03    0.33218E-03   -0.99454E-05 10024   0.213E-01    0.847E-01
DAV:  18    -0.353518293903E+03    0.87400E-04   -0.55864E-05  8400   0.766E-02    0.816E-01
DAV:  19    -0.353518269323E+03    0.24580E-04   -0.15298E-05  6400   0.590E-02    0.805E-01
DAV:  20    -0.353518225630E+03    0.43693E-04   -0.97556E-06  6336   0.710E-02    0.788E-01
DAV:  21    -0.353518028779E+03    0.19685E-03   -0.74893E-05  9704   0.128E-01    0.702E-01
DAV:  22    -0.353517926733E+03    0.10205E-03   -0.41694E-05  8704   0.868E-02    0.651E-01
DAV:  23    -0.353517861192E+03    0.65541E-04   -0.24203E-05  7192   0.686E-02    0.616E-01
DAV:  24    -0.353517729161E+03    0.13203E-03   -0.55922E-05  9328   0.937E-02    0.543E-01
DAV:  25    -0.353517513678E+03    0.21548E-03   -0.14781E-04 12288   0.187E-01    0.399E-01
DAV:  26    -0.353517485663E+03    0.28015E-04   -0.75515E-05 11000   0.688E-02    0.369E-01
DAV:  27    -0.353517475911E+03    0.97516E-05   -0.94211E-06  6176   0.488E-02    0.358E-01
DAV:  28    -0.353517382310E+03    0.93601E-04   -0.37934E-05  8192   0.130E-01    0.276E-01
DAV:  29    -0.353517263732E+03    0.11858E-03   -0.16380E-04 12192   0.210E-01    0.128E-01
DAV:  30    -0.353517225740E+03    0.37992E-04   -0.88997E-05 11040   0.108E-01    0.516E-02
DAV:  31    -0.353517213804E+03    0.11936E-04   -0.20231E-05  7088   0.577E-02    0.255E-02
DAV:  32    -0.353517213931E+03   -0.12741E-06   -0.83906E-06  5984   0.554E-02
   1 F= -.35351721E+03 E0= -.35351721E+03  d E =-.696512E-24
  in kB     144.14041   144.66463   144.41179     0.01055    -0.33186     0.54699
  external pressure =      144.41 kB  Pullay stress =        0.00 kB

S1994 at 15 GPa, as DFT relaxed it:
Cm; a 22.042, b 3.079, c 11.855, α 90.0, β 120.4, γ 90.0
Na 2a 0.131 0.000 0.471
Na 2a 0.145 0.000 0.904
Li 2a 0.859 0.000 0.210
Li 2a 0.757 0.500 0.145
Li 2a 0.849 0.500 0.010
In 2a 0.280 0.000 0.562
In 2a 0.038 0.000 0.997
Cu 2a 0.954 0.500 0.383
Cu 2a 0.836 0.500 0.405
Cu 2a 0.880 0.000 0.599
Ag 2a 0.392 0.500 0.821
Ag 2a 0.979 0.500 0.777
Sn 2a 0.988 0.500 0.185
Sn 2a 0.680 0.000 0.236
Sn 2a 0.063 0.000 0.627
Sn 2a 0.238 0.500 0.774
S 2a 0.259 0.500 0.995
S 2a 0.934 0.000 0.490
O 2a 0.946 0.000 0.043
O 2a 0.899 0.500 0.194
O 2a 0.222 0.500 0.588
O 2a 0.690 0.500 0.357
O 2a 0.782 0.000 0.270
O 2a 0.064 0.500 0.516
O 2a 0.073 0.500 0.753
O 2a 0.169 0.000 0.721
O 2a 0.660 0.500 0.103
O 2a 0.309 0.000 0.821
O 2a 0.071 0.500 0.143
O 2a 0.031 0.000 0.303
Na has 6 S/O at 2.10–2.66 Å; Li has 4 or 5 S/O at 1.84–2.44 Å; In has 3 or 4 O at 2.13–2.36 Å; Cu has 1 or 4 S/O at 1.93–2.41 Å; Ag has 1 or 3 O at 2.24–2.39 Å; Sn has 6 S/O at 1.97–2.47 Å; In–Cu contacts of 2.54 Å; Cu–Ag contacts of 2.51 Å; Ag–Ag contacts of 2.70 Å; In–Ag contacts of 2.73 Å.

VASP's OSZICAR for S1994 at 15 GPa, and the stress from its OUTCAR, to which the script adds a correction for the finite basis (the Pulay stress):
       N       E                     dE             d eps       ncg     rms          rms(c)
DAV:   1    -0.353733156872E+03   -0.35373E+03   -0.55901E+00 58212   0.389E+01    0.589E+00
DAV:   2    -0.353716556649E+03    0.16600E-01   -0.34573E+00 54336   0.283E+01    0.582E+00
DAV:   3    -0.353568008546E+03    0.14855E+00   -0.89547E-01 52644   0.136E+01    0.237E+00
DAV:   4    -0.353579572303E+03   -0.11564E-01   -0.27285E-01 60480   0.526E+00    0.182E+00
DAV:   5    -0.353583899516E+03   -0.43272E-02   -0.99823E-02 54144   0.339E+00    0.126E+00
DAV:   6    -0.353584338437E+03   -0.43892E-03   -0.54338E-02 52872   0.294E+00    0.659E-01
DAV:   7    -0.353583010340E+03    0.13281E-02   -0.16384E-02 54288   0.157E+00    0.314E-01
DAV:   8    -0.353583396980E+03   -0.38664E-03   -0.99618E-03 58860   0.847E-01    0.276E-01
DAV:   9    -0.353583358582E+03    0.38398E-04   -0.22924E-03 48276   0.426E-01    0.139E-01
DAV:  10    -0.353583371540E+03   -0.12958E-04   -0.81340E-04 47136   0.280E-01    0.458E-02
DAV:  11    -0.353583394697E+03   -0.23157E-04   -0.16292E-04 46680   0.135E-01    0.465E-02
DAV:  12    -0.353583386339E+03    0.83584E-05   -0.40148E-05 34476   0.772E-02
   1 F= -.35358339E+03 E0= -.35357588E+03  d E =-.150071E-01
  in kB     144.95386   144.89882   144.92776    -0.00000    -0.00000    -0.07087
  external pressure =      144.93 kB  Pullay stress =        0.00 kB

S1969 at 15 GPa, as DFT relaxed it:
Cm; a 22.064, b 3.071, c 11.896, α 90.0, β 120.4, γ 90.0
Na 2a 0.925 0.500 0.580
Na 2a 0.902 0.000 0.097
Li 2a 0.188 0.000 0.788
Li 2a 0.290 0.500 0.854
Li 2a 0.199 0.500 0.987
In 2a 0.770 0.000 0.440
In 2a 0.509 0.500 0.004
Cu 2a 0.096 0.500 0.615
Cu 2a 0.211 0.500 0.592
Cu 2a 0.169 0.000 0.400
Ag 2a 0.655 0.500 0.178
Ag 2a 0.068 0.500 0.224
Sn 2a 0.059 0.500 0.816
Sn 2a 0.367 0.000 0.767
Sn 2a 0.982 0.000 0.374
Sn 2a 0.808 0.500 0.223
S 2a 0.788 0.500 0.002
S 2a 0.114 0.000 0.506
O 2a 0.102 0.000 0.955
O 2a 0.147 0.500 0.802
O 2a 0.860 0.000 0.646
O 2a 0.010 0.000 0.695
O 2a 0.266 0.000 0.729
O 2a 0.877 0.000 0.273
O 2a 0.974 0.500 0.249
O 2a 0.823 0.500 0.405
O 2a 0.388 0.500 0.899
O 2a 0.736 0.000 0.173
O 2a 0.977 0.500 0.858
O 2a 0.987 0.500 0.487
Na has 6 S/O at 2.16–2.67 Å; Li has 4 or 5 S/O at 1.84–2.42 Å; In has 3 or 4 O at 2.10–2.39 Å; Cu has 1 or 4 S/O at 1.92–2.41 Å; Ag has 1 or 3 O at 2.24–2.39 Å; Sn has 6 S/O at 2.00–2.50 Å; Cu–Cu contacts of 2.50 Å; In–Cu contacts of 2.54 Å; Cu–Ag contacts of 2.50 Å; Ag–Ag contacts of 2.71 Å.

VASP's OSZICAR for S1969 at 15 GPa, and the stress from its OUTCAR, to which the script adds a correction for the finite basis (the Pulay stress):
       N       E                     dE             d eps       ncg     rms          rms(c)
DAV:   1    -0.353791637720E+03   -0.35379E+03   -0.63765E+00 58296   0.357E+01    0.756E+00
DAV:   2    -0.353784885908E+03    0.67518E-02   -0.43259E+00 51384   0.310E+01    0.632E+00
DAV:   3    -0.353586534530E+03    0.19835E+00   -0.24935E+00 52152   0.150E+01    0.274E+00
DAV:   4    -0.353564677882E+03    0.21857E-01   -0.34593E-01 55776   0.732E+00    0.197E+00
DAV:   5    -0.353572659164E+03   -0.79813E-02   -0.13949E-01 56820   0.395E+00    0.140E+00
DAV:   6    -0.353572823293E+03   -0.16413E-03   -0.46072E-02 56604   0.237E+00    0.543E-01
DAV:   7    -0.353573364829E+03   -0.54154E-03   -0.18630E-02 57768   0.138E+00    0.367E-01
DAV:   8    -0.353573319374E+03    0.45455E-04   -0.67001E-03 53988   0.826E-01    0.225E-01
DAV:   9    -0.353573444382E+03   -0.12501E-03   -0.33411E-03 50820   0.404E-01    0.114E-01
DAV:  10    -0.353573469014E+03   -0.24632E-04   -0.80106E-04 45732   0.268E-01    0.399E-02
DAV:  11    -0.353573495435E+03   -0.26421E-04   -0.28184E-04 48324   0.139E-01    0.306E-02
DAV:  12    -0.353573498509E+03   -0.30743E-05   -0.56356E-05 37260   0.737E-02
   1 F= -.35357350E+03 E0= -.35356660E+03  d E =-.137913E-01
  in kB     145.78688   145.61787   145.97115    -0.00000     0.00000    -0.00694
  external pressure =      145.79 kB  Pullay stress =        0.00 kB

Cu at 15 GPa, as DFT relaxed it:
Fm-3m; a 3.470, b 3.470, c 3.470, α 90.0, β 90.0, γ 90.0
Cu 4b 0.500 0.000 0.000
Cu has 12 neighbours at 2.45 Å.

VASP's OSZICAR for Cu at 15 GPa, and the stress from its OUTCAR, to which the script adds a correction for the finite basis (the Pulay stress):
       N       E                     dE             d eps       ncg     rms          rms(c)
DAV:   1    -0.105735761964E+02   -0.10574E+02   -0.55232E-01  6008   0.793E+00    0.291E+00
DAV:   2    -0.105262047268E+02    0.47371E-01   -0.76021E-01  7344   0.972E+00    0.129E+00
DAV:   3    -0.105094682961E+02    0.16736E-01   -0.11205E-01  7332   0.350E+00    0.817E-02
DAV:   4    -0.105097808496E+02   -0.31255E-03   -0.12078E-03  7308   0.231E-01    0.311E-02
DAV:   5    -0.105097878606E+02   -0.70110E-05   -0.17630E-05  6524   0.511E-02    0.182E-02
DAV:   6    -0.105097855977E+02    0.22629E-05   -0.15832E-05  7256   0.348E-02    0.243E-03
DAV:   7    -0.105097857122E+02   -0.11444E-06   -0.40301E-07  6300   0.556E-03
   1 F= -.10509786E+02 E0= -.10508978E+02  d E =-.161563E-02
  in kB     137.95808   137.95808   137.95808    -0.00000     0.00000     0.00000
  external pressure =      137.96 kB  Pullay stress =        0.00 kB

Ag at 15 GPa, as DFT relaxed it:
Fm-3m; a 3.948, b 3.948, c 3.948, α 90.0, β 90.0, γ 90.0
Ag 4b 0.500 0.000 0.000
Ag has 12 neighbours at 2.79 Å.

VASP's OSZICAR for Ag at 15 GPa, and the stress from its OUTCAR, to which the script adds a correction for the finite basis (the Pulay stress):
       N       E                     dE             d eps       ncg     rms          rms(c)
DAV:   1    -0.187123461444E+02   -0.18712E+02   -0.29360E-01  8000   0.788E+00    0.891E-01
DAV:   2    -0.187007401622E+02    0.11606E-01   -0.17495E-02  7888   0.270E+00    0.440E-01
DAV:   3    -0.187004000218E+02    0.34014E-03   -0.10115E-03  7160   0.284E-01    0.213E-01
DAV:   4    -0.186999729997E+02    0.42702E-03   -0.43334E-04  6312   0.295E-01    0.185E-02
DAV:   5    -0.186999851008E+02   -0.12101E-04   -0.14108E-05  7968   0.347E-02    0.884E-03
DAV:   6    -0.186999861808E+02   -0.10800E-05   -0.57808E-07  6408   0.673E-03    0.255E-03
DAV:   7    -0.186999856254E+02    0.55539E-06   -0.15096E-07  5128   0.518E-03    0.513E-04
DAV:   8    -0.186999858619E+02   -0.23647E-06   -0.72338E-08  4256   0.293E-03
   1 F= -.18699986E+02 E0= -.18699669E+02  d E =-.633597E-03
  in kB     132.70130   132.70130   132.70130    -0.00000     0.00000     0.00000
  external pressure =      132.70 kB  Pullay stress =        0.00 kB

SnO2 at 15 GPa, as DFT relaxed it:
Pbcn; a 4.638, b 5.584, c 5.120, α 90.0, β 90.0, γ 90.0
Sn 4c 0.000 0.829 0.250
O 8d 0.735 0.400 0.925
Sn has 6 O at 1.99–2.07 Å.

VASP's OSZICAR for SnO2 at 15 GPa, and the stress from its OUTCAR, to which the script adds a correction for the finite basis (the Pulay stress):
       N       E                     dE             d eps       ncg     rms          rms(c)
DAV:   1    -0.166155193896E+03   -0.16616E+03   -0.17349E+00  7744   0.345E+01    0.307E+00
DAV:   2    -0.166111685643E+03    0.43508E-01   -0.23915E-01  8544   0.153E+01    0.155E+00
DAV:   3    -0.166116216426E+03   -0.45308E-02   -0.65532E-02  8128   0.361E+00    0.127E+00
DAV:   4    -0.166116805547E+03   -0.58912E-03   -0.46291E-03  6448   0.352E-01    0.136E+00
DAV:   5    -0.166119929678E+03   -0.31241E-02   -0.14301E-02  8400   0.468E+00    0.230E+00
DAV:   6    -0.166116442430E+03    0.34872E-02   -0.12075E-02  7616   0.637E+00    0.564E+00
DAV:   7    -0.166116487972E+03   -0.45541E-04   -0.10043E-02  7616   0.510E+00    0.398E+00
DAV:   8    -0.166117012768E+03   -0.52480E-03   -0.14940E-03  7488   0.209E+00    0.608E-01
DAV:   9    -0.166117050950E+03   -0.38183E-04   -0.16674E-04  7712   0.779E-02    0.468E-01
DAV:  10    -0.166117067270E+03   -0.16320E-04   -0.26050E-06  4304   0.509E-02    0.287E-01
DAV:  11    -0.166117094063E+03   -0.26793E-04   -0.13160E-05  5456   0.169E-01    0.196E-02
DAV:  12    -0.166117091480E+03    0.25828E-05   -0.18072E-06  3088   0.341E-02
   1 F= -.16611709E+03 E0= -.16611709E+03  d E =-.135212E-21
  in kB     146.14981   146.01869   146.64997     0.00000     0.00000     0.00000
  external pressure =      146.27 kB  Pullay stress =        0.00 kB

InCuS2 at 15 GPa, as DFT relaxed it:
R-3m; a 3.547, b 3.547, c 17.034, α 90.0, β 90.0, γ 120.0
In 3a 0.000 0.000 0.000
Cu 3b 0.667 0.333 0.833
S 6c 0.333 0.667 0.909
In has 6 S at 2.56 Å; Cu has 6 S at 2.42 Å.

VASP's OSZICAR for InCuS2 at 15 GPa, and the stress from its OUTCAR, to which the script adds a correction for the finite basis (the Pulay stress):
       N       E                     dE             d eps       ncg     rms          rms(c)
DAV:   1    -0.502556576266E+02   -0.50256E+02   -0.19773E+00 22184   0.195E+01    0.555E+00
DAV:   2    -0.502412024641E+02    0.14455E-01   -0.25699E+00 19392   0.374E+01    0.479E+00
DAV:   3    -0.500659249037E+02    0.17528E+00   -0.10528E+00 20216   0.183E+01    0.134E+00
DAV:   4    -0.500650085963E+02    0.91631E-03   -0.55953E-02 23440   0.397E+00    0.868E-01
DAV:   5    -0.500657085533E+02   -0.69996E-03   -0.57636E-03 21160   0.127E+00    0.145E-01
DAV:   6    -0.500655058800E+02    0.20267E-03   -0.72794E-04 22696   0.630E-01    0.672E-02
DAV:   7    -0.500655160656E+02   -0.10186E-04   -0.12578E-04 23616   0.184E-01    0.127E-02
DAV:   8    -0.500655189019E+02   -0.28363E-05   -0.81774E-06 20576   0.993E-02    0.929E-03
DAV:   9    -0.500655170939E+02    0.18080E-05   -0.22749E-06 12288   0.356E-02    0.275E-03
DAV:  10    -0.500655174624E+02   -0.36852E-06   -0.44987E-07 10920   0.137E-02
   1 F= -.50065517E+02 E0= -.50062546E+02  d E =-.594299E-02
  in kB     145.76404   145.76404   145.19024    -0.00000     0.00000     0.00000
  external pressure =      145.57 kB  Pullay stress =        0.00 kB

NaInSnO4 at 15 GPa, as DFT relaxed it:
Pmc21; a 3.103, b 10.904, c 9.128, α 90.0, β 90.0, γ 90.0
Na 2a 0.000 0.600 0.750
Na 2b 0.500 0.901 0.261
In 2a 0.000 0.357 0.580
In 2a 0.000 0.851 0.580
Sn 2b 0.500 0.132 0.436
Sn 2b 0.500 0.636 0.418
O 2a 0.000 0.916 0.797
O 2b 0.500 0.571 0.212
O 2a 0.000 0.244 0.864
O 2b 0.500 0.281 0.119
O 2a 0.000 0.160 0.585
O 2b 0.500 0.315 0.420
O 2a 0.000 0.472 0.973
O 2b 0.500 0.040 0.006
Na has 8 O at 2.33–2.77 Å; In has 6 O at 2.07–2.22 Å; Sn has 6 O at 1.99–2.09 Å.

VASP's OSZICAR for NaInSnO4 at 15 GPa, and the stress from its OUTCAR, to which the script adds a correction for the finite basis (the Pulay stress):
       N       E                     dE             d eps       ncg     rms          rms(c)
DAV:   1    -0.344933091950E+03   -0.34493E+03   -0.55454E+00  9248   0.436E+01    0.490E+00
DAV:   2    -0.344954546967E+03   -0.21455E-01   -0.81534E-01  9728   0.154E+01    0.400E+00
DAV:   3    -0.344963137769E+03   -0.85908E-02   -0.13790E-01  9728   0.650E+00    0.264E+00
DAV:   4    -0.344966850883E+03   -0.37131E-02   -0.37199E-02  8968   0.356E+00    0.560E-01
DAV:   5    -0.344967452375E+03   -0.60149E-03   -0.12244E-02  8904   0.215E+00    0.363E-01
DAV:   6    -0.344967586067E+03   -0.13369E-03   -0.23684E-03  9720   0.600E-01    0.133E-01
DAV:   7    -0.344967563322E+03    0.22745E-04   -0.60131E-04  9536   0.876E-01    0.173E-01
DAV:   8    -0.344967540071E+03    0.23251E-04   -0.13583E-04  7440   0.144E-01    0.224E-02
DAV:   9    -0.344967585350E+03   -0.45279E-04   -0.32385E-05  5232   0.227E-01    0.764E-02
DAV:  10    -0.344967580102E+03    0.52477E-05   -0.12594E-05  4504   0.746E-02
   1 F= -.34496758E+03 E0= -.34496758E+03  d E =-.111245E-15
  in kB     147.83608   149.52130   149.40978     0.00000     0.00000     0.00000
  external pressure =      148.92 kB  Pullay stress =        0.00 kB

Li2SnO3 at 15 GPa, as DFT relaxed it:
C2/c; a 5.006, b 8.679, c 5.081, α 90.0, β 110.0, γ 90.0
Li 4e 0.500 0.244 0.750
Li 4e 0.000 0.420 0.750
Sn 4e 0.500 0.409 0.250
O 4c 0.250 0.250 0.000
O 8f 0.757 0.080 0.998
Li has 6 O at 2.02–2.10 Å; Sn has 6 O at 2.00–2.06 Å.

VASP's OSZICAR for Li2SnO3 at 15 GPa, and the stress from its OUTCAR, to which the script adds a correction for the finite basis (the Pulay stress):
       N       E                     dE             d eps       ncg     rms          rms(c)
DAV:   1    -0.124362935318E+03   -0.12436E+03   -0.25337E+00 11536   0.268E+01    0.299E+00
DAV:   2    -0.124370567113E+03   -0.76318E-02   -0.11984E-01 11776   0.692E+00    0.242E+00
DAV:   3    -0.124372567597E+03   -0.20005E-02   -0.86721E-03 11376   0.170E+00    0.623E-01
DAV:   4    -0.124373279666E+03   -0.71207E-03   -0.49626E-04 10712   0.368E-01    0.383E-02
DAV:   5    -0.124373225180E+03    0.54486E-04   -0.13334E-04 11320   0.439E-01    0.190E-02
DAV:   6    -0.124373222608E+03    0.25718E-05   -0.29993E-06  5864   0.124E-01
   1 F= -.12437322E+03 E0= -.12437322E+03  d E =-.220472E-31
  in kB     146.28606   146.31823   146.55029     0.00000     0.00000    -0.00850
  external pressure =      146.38 kB  Pullay stress =        0.00 kB

Na3LiSn2O6 at 15 GPa, as DFT relaxed it:
C2/m; a 5.234, b 9.064, c 5.392, α 90.0, β 108.6, γ 90.0
Na 4g 0.500 0.344 0.000
Na 2b 0.500 0.000 0.000
Li 2c 0.000 0.000 0.500
Sn 4h 0.500 0.168 0.500
O 8j 0.754 0.828 0.279
O 4i 0.730 0.000 0.715
Na has 6 O at 2.23–2.28 Å; Li has 6 O at 2.10–2.13 Å; Sn has 6 O at 2.05 Å.

VASP's OSZICAR for Na3LiSn2O6 at 15 GPa, and the stress from its OUTCAR, to which the script adds a correction for the finite basis (the Pulay stress):
       N       E                     dE             d eps       ncg     rms          rms(c)
DAV:   1    -0.120895372169E+03   -0.12090E+03   -0.16532E+00  8456   0.351E+01    0.296E+00
DAV:   2    -0.120878417477E+03    0.16955E-01   -0.27344E-01  9880   0.132E+01    0.175E+00
DAV:   3    -0.120880148015E+03   -0.17305E-02   -0.35476E-02  9808   0.378E+00    0.110E+00
DAV:   4    -0.120880826436E+03   -0.67842E-03   -0.83540E-03  9920   0.230E+00    0.180E-01
DAV:   5    -0.120880466799E+03    0.35964E-03   -0.20590E-03  9312   0.163E+00    0.197E-01
DAV:   6    -0.120880400156E+03    0.66643E-04   -0.17776E-04  9376   0.337E-01    0.936E-02
DAV:   7    -0.120880371605E+03    0.28551E-04   -0.37493E-05  6824   0.198E-01    0.594E-03
DAV:   8    -0.120880383178E+03   -0.11572E-04   -0.13607E-05  5104   0.360E-02    0.307E-03
DAV:   9    -0.120880384288E+03   -0.11109E-05   -0.15337E-06  3488   0.279E-02
   1 F= -.12088038E+03 E0= -.12088038E+03  d E =-.593848E-52
  in kB     148.84182   148.90727   146.78274     0.00000    -0.00000     0.10201
  external pressure =      148.18 kB  Pullay stress =        0.00 kB

Further known sources of error: forms, sites, paths or phases that the search missed.
